# Excerpts of the DFT runs: K3AgSe2O6

Calculated with VASP (r²SCAN+rVV10).

The nominal charges in K3AgSe2O6 are K +1, Ag +1, Se +4 and O -2.

VASP, the last line of OSZICAR for every state that had DFT:
polymorph F2, state F2-1, 36 atoms: 1 F= -.36799271E+03 E0= -.36799271E+03  d E =-.839996E-20
    E0 / atoms = -367.99271 / 36 = -10.22202 eV
polymorph F1, state F1-1, 24 atoms: 1 F= -.24530131E+03 E0= -.24530131E+03  d E =-.278436E-62
    E0 / atoms = -245.30131 / 24 = -10.22089 eV
polymorph F3, state F3-1, 24 atoms: 1 F= -.24528936E+03 E0= -.24528936E+03  d E =-.562316E-21
    E0 / atoms = -245.28936 / 24 = -10.22039 eV
polymorph S28, state S28, 36 atoms: 1 F= -.36786347E+03 E0= -.36786347E+03  d E =-.930912E-39
    E0 / atoms = -367.86347 / 36 = -10.21843 eV
polymorph S22, state S22, 24 atoms: 1 F= -.24521983E+03 E0= -.24521983E+03  d E =-.211830E-13
    E0 / atoms = -245.21983 / 24 = -10.21749 eV
polymorph S21, state S21, 24 atoms: 1 F= -.24521665E+03 E0= -.24521665E+03  d E =-.916380E-76
    E0 / atoms = -245.21665 / 24 = -10.21736 eV
polymorph S25, state S25, 24 atoms: 1 F= -.24519103E+03 E0= -.24519103E+03  d E =-.411968E-16
    E0 / atoms = -245.19103 / 24 = -10.21629 eV
polymorph S36, state S36, 24 atoms: 1 F= -.24517096E+03 E0= -.24517096E+03  d E =-.158039E-26
    E0 / atoms = -245.17096 / 24 = -10.21546 eV
polymorph S39, state S39, 36 atoms: 1 F= -.36774153E+03 E0= -.36774153E+03  d E =-.225145E-12
    E0 / atoms = -367.74153 / 36 = -10.21504 eV
polymorph F2, state F2-2, 36 atoms: 1 F= -.36774007E+03 E0= -.36774007E+03  d E =-.314186E-19
    E0 / atoms = -367.74007 / 36 = -10.21500 eV
polymorph F3, state F3-6, 48 atoms: 1 F= -.49026633E+03 E0= -.49026633E+03  d E =-.148814E-16
    E0 / atoms = -490.26633 / 48 = -10.21388 eV
polymorph F1, state F1-5, 48 atoms: 1 F= -.49026024E+03 E0= -.49026024E+03  d E =-.465647E-52
    E0 / atoms = -490.26024 / 48 = -10.21376 eV
polymorph F2, state F2-7, 36 atoms: 1 F= -.36765244E+03 E0= -.36765244E+03  d E =-.152314E-76
    E0 / atoms = -367.65244 / 36 = -10.21257 eV
polymorph F2, state F2-18, 36 atoms: 1 F= -.36756284E+03 E0= -.36756284E+03  d E =-.110265E-38
    E0 / atoms = -367.56284 / 36 = -10.21008 eV
polymorph S442, state S442, 36 atoms: 1 F= -.36755610E+03 E0= -.36755610E+03  d E =-.178277E-78
    E0 / atoms = -367.55610 / 36 = -10.20989 eV
polymorph F3, state F3-11, 48 atoms: 1 F= -.49003765E+03 E0= -.49003765E+03  d E =-.203750E-24
    E0 / atoms = -490.03765 / 48 = -10.20912 eV
polymorph F1, state F1-SQS, 48 atoms: 1 F= -.49003118E+03 E0= -.49003118E+03  d E =-.116251E-15
    E0 / atoms = -490.03118 / 48 = -10.20898 eV
polymorph F1, state F1-50, 48 atoms: 1 F= -.49003078E+03 E0= -.49003078E+03  d E =-.356587E-13
    E0 / atoms = -490.03078 / 48 = -10.20897 eV
polymorph F2, state F2-42, 36 atoms: 1 F= -.36752021E+03 E0= -.36752021E+03  d E =-.148797E-11
    E0 / atoms = -367.52021 / 36 = -10.20889 eV
polymorph S377, state S370, 24 atoms: 1 F= -.24500488E+03 E0= -.24500488E+03  d E =-.147354E-47
    E0 / atoms = -245.00488 / 24 = -10.20854 eV
polymorph S377, state S377, 12 atoms: 1 F= -.12249655E+03 E0= -.12249655E+03  d E =-.337267E-11
    E0 / atoms = -122.49655 / 12 = -10.20805 eV
polymorph F1, state F1-203, 48 atoms: 1 F= -.48995174E+03 E0= -.48995174E+03  d E =-.105224E-24
    E0 / atoms = -489.95174 / 48 = -10.20733 eV
polymorph S699, state S1045, 24 atoms: 1 F= -.24476273E+03 E0= -.24476273E+03  d E =-.668179E-23
    E0 / atoms = -244.76273 / 24 = -10.19845 eV
polymorph S1102, state S1102, 12 atoms: 1 F= -.12233785E+03 E0= -.12233785E+03  d E =-.255838E-40
    E0 / atoms = -122.33785 / 12 = -10.19482 eV
The same for the competing phases that are in no reaction up to 1200 K:
O2 (a lone molecule), 2 atoms: 1 F= -.11518322E+02 E0= -.11518322E+02  d E =-.866431E-29  mag=     2.0000
    E0 / atoms = -11.51832 / 2 = -5.75916 eV

VASP's OSZICAR for state F2-1:
       N       E                     dE             d eps       ncg     rms          rms(c)
DAV:   1    -0.368462666475E+03   -0.36846E+03   -0.55960E+00 13830   0.163E+01    0.346E+00
DAV:   2    -0.368140986443E+03    0.32168E+00   -0.14639E+00 14025   0.867E+00    0.190E+00
DAV:   3    -0.368074183549E+03    0.66803E-01   -0.23133E-01 14790   0.246E+00    0.110E+00
DAV:   4    -0.368015935102E+03    0.58248E-01   -0.65390E-02 14700   0.202E+00    0.375E-01
DAV:   5    -0.367999547825E+03    0.16387E-01   -0.42432E-02 15345   0.126E+00    0.353E-01
DAV:   6    -0.367996533465E+03    0.30144E-02   -0.19066E-02 14220   0.627E-01    0.206E-01
DAV:   7    -0.367992666758E+03    0.38667E-02   -0.41094E-03 14730   0.539E-01    0.863E-02
DAV:   8    -0.367992722406E+03   -0.55647E-04   -0.34394E-03 14700   0.232E-01    0.723E-02
DAV:   9    -0.367992733321E+03   -0.10916E-04   -0.42026E-04 14475   0.783E-02    0.474E-02
DAV:  10    -0.367992711766E+03    0.21556E-04   -0.57423E-05 13020   0.500E-02    0.152E-02
DAV:  11    -0.367992710211E+03    0.15545E-05   -0.31585E-05 12135   0.262E-02
   1 F= -.36799271E+03 E0= -.36799271E+03  d E =-.399152E-14

VASP's OUTCAR for state F2-1, positions and forces, with the atoms in the order O O O O O O O O O O O O O O O O O O K K K K K K K K K Se Se Se Se Se Se Ag Ag Ag:
 POSITION                                       TOTAL-FORCE (eV/Angst)
 -----------------------------------------------------------------------------------
      5.33564      3.74049      4.45971         0.000561      0.004779     -0.006514
      2.03473      4.68493      3.94979        -0.000300     -0.004424     -0.005554
      6.01784      4.49000      2.03976        -0.007881      0.008348      0.002694
      2.14675      1.71599      2.53209        -0.004068      0.005069      0.001359
      4.56642      1.05684      1.68603         0.005448      0.005271     -0.002009
      3.10485      7.02982      0.51628        -0.002019      0.000246     -0.003853
      3.35309      4.96079      9.66729         0.002774      0.000286      0.006720
      3.65330      3.23154      7.64657         0.004427     -0.007400     -0.001389
      7.01721      3.88469      8.49649        -0.008749     -0.004707      0.003218
      5.56176      0.45626      8.14195         0.006734     -0.010587     -0.004471
      6.25191      1.19631      5.72140         0.002871     -0.003018      0.008058
      3.76354      0.26625      6.22965         0.002430      0.006114      0.004958
      4.32352      4.17370     14.35734        -0.008544     -0.005787      0.002591
      6.95554      4.34266     14.37140         0.003337     -0.005713     -0.003639
      5.65507      4.00855     12.08117        -0.000079      0.002293     -0.002555
      2.36095      1.13743     13.43398         0.001140     -0.004873      0.000880
      3.69245      0.97129     11.15751         0.004709      0.004696     -0.000240
      6.84363      0.80294     11.14372        -0.001042      0.004435      0.005133
      2.78895      6.27817     15.32650         0.000349     -0.000067     -0.000240
      3.33864      3.96834      1.58943        -0.000005      0.000441      0.003067
      0.52676      2.38691      0.30634         0.002131     -0.000327      0.001411
      2.90036      2.47618      5.08925        -0.000632     -0.000843      0.000189
      2.45789      0.98022      8.58958         0.000287     -0.000823     -0.002176
      5.88563      5.91818     10.18907        -0.000244     -0.000450     -0.000601
      2.66513      3.60424     12.07547         0.000515      0.000293     -0.001982
      5.26992      2.55762      9.87588        -0.001365      0.000158     -0.002025
      5.35048      1.54114     13.44030        -0.000905     -0.000073      0.002040
      6.15118      5.00504      3.62638         0.002193     -0.007400      0.009797
      3.03894      0.34900      2.05127         0.000099     -0.009611      0.000604
      2.75984      4.59598      8.13186         0.001054      0.011709     -0.005747
      6.08671      6.98757      6.55633        -0.008368      0.007242     -0.007474
      5.60643      4.91319     13.52733         0.008272      0.010109      0.002136
      2.40928      0.23233     11.98787        -0.005960     -0.005346     -0.003956
      5.75567      1.41733      3.53903         0.003028     -0.000705      0.000384
      3.22510      6.00430      5.08868         0.002216     -0.002674      0.001223
      5.82946      3.52166      6.64301        -0.004414      0.003338     -0.002039
 -----------------------------------------------------------------------------------
    total drift:                               -0.000343     -0.000220     -0.002919
